# Thermoelectric transport: Rb3Li2Tl2Ag2Sb9O27, polymorph S3

The nominal charges in Rb3Li2Tl2Ag2Sb9O27 are Rb +1, Li +1, Tl +1, Ag +1, Sb +5 and O -2.

Seebeck coefficient from the bands alone at 300 K, by net doping, for S3 with a gap of 3.85 eV, in μV/K (VASP, r²SCAN without spin–orbit coupling; BoltzTraP2; ± is the largest change with a tenth of the k-points left out)
| State | Carriers | 10¹⁸ per cm³ | 10¹⁹ | 10²⁰ | 10¹⁹, with the rate following the density of states |
| --- | --- | --- | --- | --- | --- |
| S3 | holes (too heavy for band transport) | +693 | +494 ± 1 | +295 | +507 |
| S3 | electrons | −553 | −356 ± 5 | −164 | −329 |

No power factor or zT
Neither is given for holes and electrons, since their scattering wasn't calculated.
